# Charges and bonding: SiMo3H22, polymorph S2

Calculated with VASP (r²SCAN+rVV10 and r²SCAN).

The nominal charges in SiMo3H22 are Si +4, Mo +6 and H -1.

Charges and bonding of SiMo3H22 in polymorph S2
Structure: S2 (P1), 52 atoms
Method: Bader basins of the density in r²SCAN with rVV10, by critic2

Bader charges (e) and basin volumes (Å³), as each element's mean (± is the change with lighter settings, and at least 0.01)
Si: +0.98 ± 0.01, nominal charge +4, volume 13.6
Mo: +0.53 ± 0.01, nominal charge +6, volume 14.0, sites from +0.41 to +0.72
H: -0.12 ± 0.01, nominal charge -1, volume 10.9, sites from -0.62 to +0.02
Nominal charges are assumed with the formula, for every polymorph alike, and need not be this structure's oxidation states

Hirshfeld charges (e), as each element's mean
Si +0.02, Mo +0.15, H -0.02

Least density on the line between neighbours (e/Å³), as a mean, with their mean distance and the ELF there
H–H: 1.85 at 0.74 Å, ELF 1.00
Si–H: 0.73 at 1.56 Å, ELF 0.92
Si–Mo: 0.48 at 2.48 Å, ELF 0.52
Mo–H: 0.40 at 2.01 Å, ELF 0.25
Mo–Mo: 0.35 at 2.83 Å, ELF 0.34
Only the outer shell of Si counts in this ELF, which raises it beside that element even where a bond is ionic. A high value there doesn't show covalent bonding.

Range of the smooth density's electrostatic energy at the nuclei, among each element's sites (eV; not core levels: no exchange, correlation or one-centre terms)
Si 0.00, Mo 0.47, H 1.67

Wall time and hardware
Rough PBE steps, only to start the orbitals (for the charges), in VASP at 600 eV, 52 atoms of S2 (P1), 39 k-points, 116 bands: 460 s on 16 CPU cores (AMD EPYC)
r²SCAN+rVV10, self-consistent (for the charges), in VASP at 600 eV, 52 atoms of S2 (P1), 39 k-points, 116 bands: 1346 s on 16 CPU cores (AMD EPYC)
r²SCAN+rVV10, ELF of converged orbitals (for the charges), in VASP at 600 eV, 52 atoms of S2 (P1), 39 k-points, 116 bands: 15 s on 16 CPU cores (AMD EPYC)
Rough PBE steps, only to start the orbitals (for the charges' error bars), in VASP at 500 eV, 52 atoms of S2 (P1), 21 k-points, 115 bands: 178 s on 16 CPU cores (AMD EPYC)
r²SCAN, self-consistent (for the charges' error bars), in VASP at 500 eV, 52 atoms of S2 (P1), 21 k-points, 115 bands: 530 s on 16 CPU cores (AMD EPYC)
Bader basins in critic2, 52 atoms of S2 (P1), grid 48×72×576: 6.4 s with 16 CPU threads (AMD EPYC)
Hirshfeld charges in critic2, 52 atoms of S2 (P1), grid 48×72×576: 15.1 s with 16 CPU threads (AMD EPYC)
